# Excerpts of the DFT runs: AcV9Sn2

Calculated with VASP (r²SCAN+rVV10).

AcV9Sn2 is treated as an alloy, with no charges.

VASP, the last line of OSZICAR for every state that had DFT:
polymorph F1, state F1-1, 12 atoms: 1 F= -.26129184E+03 E0= -.26127352E+03  d E =-.366260E-01  mag=     2.7015
    E0 / atoms = -261.27352 / 12 = -21.77279 eV
polymorph F1, state F1-2, 36 atoms: 1 F= -.78379650E+03 E0= -.78373599E+03  d E =-.121028E+00  mag=     8.2141
    E0 / atoms = -783.73599 / 36 = -21.77044 eV
polymorph S11, state S11, 12 atoms: 1 F= -.26072347E+03 E0= -.26070504E+03  d E =-.368634E-01  mag=     3.3493
    E0 / atoms = -260.70504 / 12 = -21.72542 eV
polymorph F1, state F1-SQS, 36 atoms: 1 F= -.77388490E+03 E0= -.77382331E+03  d E =-.123184E+00  mag=     3.3946
    E0 / atoms = -773.82331 / 36 = -21.49509 eV

VASP's OSZICAR for state F1-1:
       N       E                     dE             d eps       ncg     rms          rms(c)
DAV:   1    -0.261291845456E+03   -0.26129E+03   -0.10599E-03 18822   0.125E-01    0.328E-02
DAV:   2    -0.261291830830E+03    0.14626E-04   -0.10606E-04 14340   0.106E-01    0.122E-02
DAV:   3    -0.261291833909E+03   -0.30789E-05   -0.24295E-05 12536   0.441E-02    0.106E-02
DAV:   4    -0.261291834817E+03   -0.90798E-06   -0.72980E-06 10664   0.324E-02    0.103E-02
DAV:   5    -0.261291835732E+03   -0.91548E-06   -0.28718E-06  9456   0.225E-02
   1 F= -.26129184E+03 E0= -.26127352E+03  d E =-.366260E-01  mag=     2.7015

VASP's OUTCAR for state F1-1, positions and forces, with the atoms in the order V V V V V V V V V Sn Sn Ac:
 POSITION                                       TOTAL-FORCE (eV/Angst)
 -----------------------------------------------------------------------------------
      0.00000      2.52469      9.93908         0.000000     -0.000000      0.017134
      0.00000      2.52469      1.59467        -0.000000      0.000000     -0.017893
      0.00000      2.52469     12.27361        -0.000000     -0.000000      0.064377
      2.18645      1.26234      0.80967        -0.000000     -0.000000     -0.064377
      2.18645      1.26234     11.48860        -0.000000     -0.000000      0.017893
      2.18645      1.26234      3.14420        -0.000000      0.000000     -0.017134
      0.00000      0.00000      0.00000        -0.000000     -0.000000      0.000000
      0.00000      0.00000     10.51397         0.000000      0.000000     -0.008973
      0.00000      0.00000      2.56931         0.000000     -0.000000      0.008973
      0.00000      2.52469      4.33252         0.000000      0.000000     -0.001300
      2.18645      1.26234      8.75075         0.000000      0.000000      0.001300
      0.00000      0.00000      6.54164        -0.000000     -0.000000      0.000000
 -----------------------------------------------------------------------------------
    total drift:                               -0.000000      0.000000     -0.000000
